# The insertion of one atom for Ca2GeO4: Ca9Ge4Kr5O27

Its self-consistent runs, the preliminary ones and those for corrections included. Energies and band edges depend on the program, functional, cutoff and k-points. VASP's pressures are less well converged than its energies
| Program | Functional | Cutoff (eV) | Cell | Å³/atom | k-points | Energy (eV) | Pressure (GPa) | Largest force (eV/Å) |
| --- | --- | --- | --- | --- | --- | --- | --- | --- |
| VASP | r2scan+rvv10 | 600 | Ca8Ge4O16Kr1 | 15.681 | 6 | −328.31266 | 0.099 | 0.3262 |
| VASP | r2scan+rvv10 (spin) | 600 | Ca8Ge4O16Kr1 | 15.681 | 6 | −328.31266 | 0.129 | 0.3266 |
| VASP | r2scan+rvv10 (spin) | 600 | Ca8Ge4O16Kr1 | 15.681 | 6 | −328.31266 | 0.137 | 0.3266 |
| VASP | r2scan+rvv10 | 600 | Ca8Ge4O16Kr1 | 15.429 | 6 | −328.41449 | 0.034 | 0.0182 |
| VASP | r2scan+rvv10 | 600 | Ca8Ge4O16Kr1 | 15.168 | 6 | −328.31827 | −0.035 | 0.3353 |
| VASP | r2scan+rvv10 (spin) | 600 | Ca8Ge4O16Kr1 | 15.168 | 6 | −328.31828 | 0.099 | 0.3339 |
| VASP | r2scan+rvv10 (spin) | 600 | Ca8Ge4O16Kr1 | 15.168 | 6 | −328.31827 | 0.026 | 0.3345 |
| VASP | r2scan+rvv10 | 600 | Ca8Ge4O16Kr1 | 15.058 | 6 | −328.35394 | 0.056 | 0.0125 |
| VASP | r2scan+rvv10 | 600 | Ca8Ge4O16Kr1 | 13.793 | 5 | −325.29396 | 7.355 | 4.7620 |
| VASP | r2scan+rvv10 (spin) | 600 | Ca8Ge4O16Kr1 | 13.793 | 5 | −325.29397 | 7.376 | 4.7624 |
| VASP | r2scan+rvv10 (spin) | 600 | Ca8Ge4O16Kr1 | 13.793 | 5 | −325.29397 | 7.336 | 4.7616 |
| VASP | r2scan+rvv10 | 600 | Ca8Ge4O16Kr1 | 14.561 | 5 | −328.02549 | 0.011 | 0.0351 |
| VASP | r2scan+rvv10 | 600 | Ca8Ge4O16Kr1 | 13.793 | 6 | −313.90810 | 16.122 | 8.4713 |
| VASP | r2scan+rvv10 (spin) | 600 | Ca8Ge4O16Kr1 | 13.793 | 6 | −313.90810 | 16.187 | 8.4716 |
| VASP | r2scan+rvv10 (spin) | 600 | Ca8Ge4O16Kr1 | 13.793 | 6 | −313.90810 | 16.190 | 8.4718 |
| VASP | r2scan+rvv10 | 600 | Ca8Ge4O16Kr1 | 14.636 | 6 | −326.96535 | 0.359 | 0.9584 |
| VASP | r2scan+rvv10 | 600 | Ca8Ge4O16Kr1 | 14.931 | 6 | −328.00522 | −2.488 | 0.4123 |
| VASP | r2scan+rvv10 | 600 | Ca8Ge4O16Kr1 | 14.461 | 6 | −328.16146 | 0.064 | 0.0312 |
| VASP | r2scan+rvv10 | 600 | Ca8Ge4O16Kr1 | 15.409 | 6 | −328.41606 | −0.012 | 0.0179 |
| VASP | r2scan+rvv10 | 600 | Ca8Ge4O16Kr1 | 15.409 | 13 | −328.41768 | −0.008 | 0.0195 |
| VASP | r2scan+rvv10 | 600 | Ca8Ge4O16 | 14.284 | 5 | −319.13996 | 0.036 | 0.0010 |
| VASP | r2scan+rvv10 | 600 | Ca8Ge4O16 | 14.284 | 10 | −319.14260 | −0.012 | 0.0011 |
| VASP | r2scan+rvv10 | 600 | Ca8Ge4O16 | 14.276 | 6 | −319.13720 | −0.029 | 0.0399 |
| VASP | r2scan+rvv10 | 600 | Ca8Ge4O16 | 14.276 | 13 | −319.14070 | 0.059 | 0.0377 |
